# Phonons of ErBr3 in DFT: KEr3Te3Br18Cl4

Calculated with VASP (r²SCAN+rVV10) and phonopy.

## The displacements

| Run | Atom | Displacement (Å) | Energy above the undisplaced cell (meV) | Restoring force over displacement (eV/Å²) | Electronic steps |
| --- | --- | --- | --- | --- | --- |
| 1 | Br 1 | 0.0110 0.0115 −0.0121 | 1.40 | 5.565 | 23 |
| 2 | Br 1 | 0.0110 −0.0115 −0.0121 | 0.86 | 4.163 | 23 |
| 3 | Br 1 | −0.0136 0.0101 −0.0106 | 1.14 | 5.220 | 21 |
| 4 | Br 9 | 0.0110 0.0115 −0.0121 | 0.29 | 2.625 | 40 |
| 5 | Br 9 | −0.0136 0.0101 −0.0106 | 0.70 | 5.607 | 22 |
| 6 | Er 25 | 0.0110 0.0115 −0.0121 | 1.79 | 8.753 | 21 |
| 7 | Er 25 | −0.0136 0.0101 −0.0106 | 1.80 | 8.841 | 40 |
| 8 | Br 1 | −0.0110 −0.0115 0.0121 | 0.89 | 5.772 | 19 |
| 9 | Br 1 | −0.0110 0.0115 0.0121 | 0.86 | 4.376 | 24 |
| 10 | Br 1 | 0.0136 −0.0101 0.0106 | 1.04 | 5.529 | 19 |
| 11 | Br 9 | −0.0110 −0.0115 0.0121 | 0.77 | 2.639 | 40 |
| 12 | Br 9 | 0.0136 −0.0101 0.0106 | 1.50 | 5.343 | 20 |
| 13 | Er 25 | −0.0110 −0.0115 0.0121 | 1.75 | 8.724 | 19 |
| 14 | Er 25 | 0.0136 −0.0101 0.0106 | 1.76 | 8.786 | 40 |

## The run that the report quotes

```
DAV:  34    -0.650761509701E+03   -0.13368E-07   -0.69653E-08   176   0.301E-03    0.705E-04
DAV:  35    -0.650761509702E+03   -0.11951E-08   -0.61059E-08   176   0.240E-03    0.804E-04
DAV:  36    -0.650761509722E+03   -0.19832E-07   -0.53300E-08   176   0.263E-03    0.826E-04
DAV:  37    -0.650761509722E+03   -0.23283E-09   -0.47329E-08   176   0.209E-03    0.910E-04
DAV:  38    -0.650761509721E+03    0.10750E-08   -0.41094E-08   176   0.232E-03    0.916E-04
DAV:  39    -0.650761509754E+03   -0.33220E-07   -0.36023E-08   176   0.180E-03    0.957E-04
DAV:  40    -0.650761509757E+03   -0.26739E-08   -0.31184E-08   176   0.202E-03
   1 F= -.65076151E+03 E0= -.65076151E+03  d E =-.206999E-24
```

```
  FREE ENERGIE OF THE ION-ELECTRON SYSTEM (eV)
  ---------------------------------------------------
  free  energy   TOTEN  =      -650.76150976 eV

  energy  without entropy=     -650.76150976  energy(sigma->0) =     -650.76150976
 POSITION                                       TOTAL-FORCE (eV/Angst)
 -----------------------------------------------------------------------------------
      3.42071      3.93514    -14.28739        -0.004983     -0.011793      0.001335
      1.10160      3.93514     -7.92601        -0.003595     -0.011454      0.004581
      4.59682     -2.10605     -7.92495        -0.006155     -0.010812      0.004331
     -5.88885      3.93514     -7.92815        -0.027644      0.039240     -0.045008
     -2.39363      2.10605     -7.92708        -0.020440      0.013449      0.011007
      6.91593      2.10605    -14.28633        -0.006064      0.010704      0.004474
      4.59682      2.10605     -7.92495        -0.000821      0.011435      0.003403
     -0.07451      2.10605    -14.28846        -0.009387      0.005935      0.000615
     -1.32878      0.00000    -11.12466        -0.007146     -0.005012     -0.027977
      2.16644      6.04118    -11.12359        -0.039871      0.032918     -0.072748
      5.66166     -0.00000    -11.12253        -0.006860      0.001426     -0.024880
      3.34255     -0.00000     -4.76115        -0.006194     -0.000630     -0.023986
      1.29568      0.00000     -7.96161         0.009296      0.000545      0.027240
      4.79091      6.04118     -7.96054         0.010770     -0.004679      0.027477
      0.11958      6.04118    -14.32405        -0.005396     -0.002543      0.008029
     -2.19954      6.04118     -7.96268         0.007321      0.001920      0.024046
     -3.45381      3.93514     -4.79888        -0.002591     -0.019665     -0.016780
      5.85575      3.93514    -11.15812         0.007988     -0.008530     -0.002185
      3.53663      3.93514     -4.79674         0.012298     -0.008619     -0.005154
     -1.13470      3.93514    -11.16025         0.002981     -0.012422     -0.005277
      2.36053      2.10605    -11.15919         0.007269      0.007776     -0.004646
      0.04141      2.10605     -4.79781         0.009900      0.009596     -0.004012
      9.35097      2.10605    -11.15705         0.005758      0.009173     -0.002328
     -1.13470      8.14723    -11.16025        -0.009298      0.014405      0.001250
      1.12938      8.06192    -12.73444         0.125169     -0.094835      0.083851
      4.63823      2.01066    -12.72276        -0.002236     -0.001229     -0.000006
      2.31912      2.01066     -6.36138        -0.010493     -0.000187     -0.001250
      5.81434     -4.03052     -6.36031         0.001861      0.004511      0.000152
      1.14301      4.03052    -12.72382         0.017534      0.024461      0.024942
     -1.17611      4.03052     -6.36244        -0.009570     -0.008983      0.001054
      2.31912     -2.01066     -6.36138        -0.003379      0.000416     -0.005287
      5.81434      4.03052     -6.36031        -0.036023      0.013483      0.013737
 -----------------------------------------------------------------------------------
    total drift:                                0.000020     -0.000019      0.000017
```

## Frequencies at the wave vectors that the supercell holds, in THz

(0.500, 0.500, 0.500): 0.77 0.90 1.13 1.47 1.54 1.59 1.84 1.85 1.87 1.90 2.45 2.67 3.92 4.01 4.19 4.22 4.39 4.83 4.89 4.90 4.93 5.44 5.47 5.49

(0.250, 0.250, 0.250): 0.95 0.97 1.14 1.24 1.38 1.59 1.67 1.76 1.95 2.25 2.47 2.72 3.90 3.99 4.08 4.21 4.34 4.73 4.82 4.90 4.92 5.59 5.59 5.69

Further known sources of error: the phonons' missing dipole–dipole term.
